# Thermal expansion and heat capacity: Rb3Li2Tl2Ag2Sb9O27, polymorph S10

The nominal charges in Rb3Li2Tl2Ag2Sb9O27 are Rb +1, Li +1, Tl +1, Ag +1, Sb +5 and O -2.

Thermal expansion and heat capacity of polymorph S10, from harmonic phonons in the learned potential
| At 300 K | Value | Error bar | The bar covers |
| --- | --- | --- | --- |
| Volume expansion, first order (10⁻⁶/K) | 25.7 | ±1.7 | supercell, mesh and strain; the two theories |
| Volume expansion, quasi-harmonic over volume (10⁻⁶/K) | 26.3 | ±0.6 | the two theories; the fit's range |
| Grüneisen parameter, αBV/Cv | 0.67 | ±0.04 | supercell, mesh and strain; the two theories |
| Cp (J/(K mol of atoms)) | 18.99 | ±0.02 | supercell, mesh and strain; the expansion's bar |
| Vibrational entropy (J/(K mol of atoms)) | 21.75 | ±0.01 | supercell, mesh and strain |
| Static bulk modulus (GPa) | 57.0 | ±0.2 | supercell, mesh and strain |
| Bulk modulus, quasi-harmonic over volume (GPa) | 51.4 | ±0.8 | the fit's range |
| Cp (J/(g K)) | 0.353 | ±0.001 | supercell, mesh and strain; the expansion's bar |
| Debye temperature of the hot limit, from the mean square frequency (K) | 784 | not calculated | nothing |

Linear expansion of S10 at 300 K, to first order (10⁻⁶/K)
| Run | Along a | Along b | Along c | Least principal value | Middle | Greatest |
| --- | --- | --- | --- | --- | --- | --- |
| Main | 16.7 | 5.9 | 11.5 | −3.0 | 5.9 | 22.8 |
| Repeated with other settings | 15.1 | 6.2 | 12.1 | −4.8 | 6.0 | 22.8 |

Against temperature
| T (K) | Volume expansion, first order (10⁻⁶/K) | Volume expansion, quasi-harmonic over volume (10⁻⁶/K) | Cp, first order (J/(g K)) | Bulk modulus, quasi-harmonic over volume (GPa) |
| --- | --- | --- | --- | --- |
| 100 | 16.8 | 15.6 | 0.154 | 53.8 |
| 200 | 22.3 | 21.9 | 0.277 | 52.7 |
| 300 | 25.7 | 26.3 | 0.353 | 51.4 |
| 400 | 27.7 | 29.3 | 0.395 | 50.2 |
| 600 | 29.5 | 33.5 | 0.434 | 47.4 |
| 900 | 30.4 | 38.9 | 0.458 | 43.1 |

Sources of the error bar on the first-order volume expansion of S10, added in quadrature
| Source | Arithmetic | Change (10⁻⁶/K) |
| --- | --- | --- |
| supercell, mesh and strain | 24.07 − 25.71 | −1.64 |
| the two theories | 26.30 − 25.71 | 0.59 |

Limits and warnings
No bar covers anharmonicity beyond the quasi-harmonic level or the functional's error.
With the force constants interpolated between the supercell's own wave vectors, S10 has imaginary modes down to 0.53i THz, which are left out of any sum that meets them. At q = (−1/12, 1/6, 1/12) in the conventional cell's reciprocal axes, interpolation gives 0.52i THz, and a supercell that holds that wave vector gives 0.36 THz. So that mode is an artefact of the interpolation. False softness tends to overstate the atoms' thermal motion, and makes other values that hang on the lowest modes less sure.
For Tl in S10 45% of the rms force isn't harmonic at 300 K, so that element's motion is rough from there.
No separate long-range electric term is added to the phonons, so the splitting of longitudinal from transverse optical modes is missing at Γ and rough near it.
Values above room temperature assume that the phase survives.

Wall time and hardware
The relaxation and the phonons at rest, under strain and at each volume, with their tests, in the learned potential, for S10 (45 atoms in the cell): 205 s on one H100 and 20 CPU cores, both shared with up to five other calculations.
